# Thermal expansion and heat capacity: Sr3V5F26, polymorph S4

The nominal charges in Sr3V5F26 are Sr +2, V +4 and F -1.

Thermal expansion and heat capacity of polymorph S4, from harmonic phonons in the learned potential
| At 300 K | Value | Error bar | The bar covers |
| --- | --- | --- | --- |
| Volume expansion, first order (10⁻⁶/K) | 41.4 | ±8.6 | supercell, mesh and strain; the two theories |
| Volume expansion, quasi-harmonic over volume (10⁻⁶/K) | 49.8 | ±8.5 | the two theories; the fit's range |
| Grüneisen parameter, αBV/Cv | 0.61 | ±0.13 | supercell, mesh and strain; the two theories |
| Cp (J/(K mol of atoms)) | 20.62 | ±0.09 | supercell, mesh and strain; the expansion's bar |
| Vibrational entropy (J/(K mol of atoms)) | 25.31 | ±0.01 | supercell, mesh and strain |
| Static bulk modulus (GPa) | 35.4 | ±0.4 | supercell, mesh and strain |
| Bulk modulus, quasi-harmonic over volume (GPa) | 32.6 | ±0.5 | the fit's range |
| Cp (J/(g K)) | 0.693 | ±0.003 | supercell, mesh and strain; the expansion's bar |
| Debye temperature of the hot limit, from the mean square frequency (K) | 680 | not calculated | nothing |

Linear expansion of S4 at 300 K, to first order (10⁻⁶/K)
| Run | Along a | Along b | Along c | Least principal value | Middle | Greatest |
| --- | --- | --- | --- | --- | --- | --- |
| Main | −1.5 | 24.0 | −2.6 | −9.5 | −1.6 | 52.5 |
| Repeated with other settings | 7.1 | 24.2 | −5.7 | −6.7 | 2.0 | 48.1 |

Against temperature
| T (K) | Volume expansion, first order (10⁻⁶/K) | Volume expansion, quasi-harmonic over volume (10⁻⁶/K) | Cp, first order (J/(g K)) | Bulk modulus, quasi-harmonic over volume (GPa) |
| --- | --- | --- | --- | --- |
| 100 | 23.5 | 27.1 | 0.355 | 35.0 |
| 200 | 36.3 | 41.9 | 0.579 | 33.9 |
| 300 | 41.4 | 49.8 | 0.693 | 32.6 |
| 400 | 43.9 | 55.5 | 0.755 | 31.4 |
| 600 | 46.0 | 65.3 | 0.816 | 28.7 |

Sources of the error bar on the first-order volume expansion of S4, added in quadrature
| Source | Arithmetic | Change (10⁻⁶/K) |
| --- | --- | --- |
| supercell, mesh and strain | 43.39 − 41.42 | 1.97 |
| the two theories | 49.82 − 41.42 | 8.40 |

Limits and warnings
No bar covers anharmonicity beyond the quasi-harmonic level or the functional's error.
The potential has no spins, so magnetic order, its heat capacity and its coupling to the lattice are left out.
In S4 55% of the rms force at 600 K isn't harmonic, so its values at that temperature and above are rough.
For Sr in S4 40% of the rms force isn't harmonic at 300 K, so that element's motion is rough from there.
No separate long-range electric term is added to the phonons, so the splitting of longitudinal from transverse optical modes is missing at Γ and rough near it.
Values above room temperature assume that the phase survives.

Wall time and hardware
The relaxation and the phonons at rest, under strain and at each volume, with their tests, in the learned potential, for S4 (34 atoms in the cell): 111 s on one H100 and 20 CPU cores, both shared with up to five other calculations.


Relaxed in the learned potential, S4 has the same structure as S33 and S42, with no atom over 0.01 Å from its counterpart. So
  these values are that one structure's, and can't tell those polymorphs apart.